# A search for the first reaction for F1-1: Cs5K5Rb6Tl5Au6Cl18F9

Its self-consistent runs, the preliminary ones and those for corrections included. Energies and band edges depend on the cutoff and k-points, and different programs and functionals share no zero
| Program | Functional | Cutoff (eV) | Cell | Å³/atom | k-points | Energy (eV) | Pressure (GPa) | Largest force (eV/Å) |
| --- | --- | --- | --- | --- | --- | --- | --- | --- |
| VASP | r2scan+rvv10 (spin) | 500 | Cs1Cl1 | 35.569 | 10 | −36.63192 |  | 0.0000 |
| VASP | r2scan+rvv10 | 600 | Cs1Cl1 | 34.076 | 8 | −36.64031 | 0.041 | 0.0000 |
| VASP | r2scan+rvv10 | 600 | Cs1Cl1 | 34.076 | 20 | −36.64027 | 0.075 | 0.0000 |
| VASP | r2scan+rvv10 (spin) | 500 | K1Cl1 | 31.008 | 8 | −18.44474 |  | 0.0000 |
| VASP | r2scan+rvv10 | 600 | K1Cl1 | 30.236 | 8 | −18.45050 | 0.006 | 0.0000 |
| VASP | r2scan+rvv10 | 600 | K1Cl1 | 30.236 | 20 | −18.45070 | 0.048 | 0.0000 |
| VASP | r2scan+rvv10 (spin) | 500 | Rb1Cl1 | 30.487 | 10 | −26.13066 |  | 0.0000 |
| VASP | r2scan+rvv10 | 600 | Rb1Cl1 | 29.433 | 8 | −26.13738 | 0.025 | 0.0000 |
| VASP | r2scan+rvv10 | 600 | Rb1Cl1 | 29.433 | 28 | −26.13756 | 0.069 | 0.0000 |
| VASP | r2scan+rvv10 (spin) | 500 | Tl1Cl1 | 28.254 | 10 | −60.75254 |  | 0.0000 |
| VASP | r2scan+rvv10 | 600 | Tl1Cl1 | 27.256 | 8 | −60.76780 | 0.035 | 0.0000 |
| VASP | r2scan+rvv10 | 600 | Tl1Cl1 | 27.256 | 28 | −60.76050 | 0.161 | 0.0000 |
| VASP | r2scan+rvv10 (spin) | 500 | Cs24Tl8Cl48 | 35.585 | 3 | −1473.75377 |  | 0.1040 |
| VASP | r2scan+rvv10 | 600 | Cs24Tl8Cl48 | 33.835 | 2 | −1474.17824 | 0.015 | 0.0036 |
| VASP | r2scan+rvv10 | 600 | Cs24Tl8Cl48 | 33.835 | 5 | −1474.23600 | 0.048 | 0.0089 |
| VASP | r2scan+rvv10 (spin) | 500 | K8Tl4F20 | 15.714 | 6 | −416.19627 |  | 0.0569 |
| VASP | r2scan+rvv10 | 600 | K8Tl4F20 | 15.334 | 5 | −416.13934 | 0.049 | 0.0068 |
| VASP | r2scan+rvv10 | 600 | K8Tl4F20 | 15.334 | 16 | −416.14066 | 0.013 | 0.0072 |
| VASP | r2scan+rvv10 (spin) | 500 | Rb1Cl1 | 36.084 | 8 | −26.12473 |  | 0.0000 |
| VASP | r2scan+rvv10 | 600 | Rb1Cl1 | 35.163 | 8 | −26.12952 | 0.007 | 0.0000 |
| VASP | r2scan+rvv10 | 600 | Rb1Cl1 | 35.163 | 20 | −26.12961 | 0.046 | 0.0000 |
| VASP | r2scan+rvv10 (spin) | 500 | Tl16O24 | 14.914 | 3 | −1013.53063 |  | 0.0730 |
| VASP | r2scan+rvv10 | 600 | Tl16O24 | 14.783 | 4 | −1013.46541 | 0.061 | 0.0037 |
| VASP | r2scan+rvv10 | 600 | Tl16O24 | 14.783 | 11 | −1013.44477 | 0.025 | 0.0058 |
| VASP | r2scan+rvv10 (spin) | 500 | Tl1Au3O6 | 14.588 | 14 | −239.27784 |  | 0.0894 |
| VASP | r2scan+rvv10 | 600 | Tl1Au3O6 | 14.119 | 10 | −239.34085 | −0.018 | 0.0250 |
| VASP | r2scan+rvv10 | 600 | Tl1Au3O6 | 14.120 | 12 | −239.34128 | 0.000 | 0.0027 |
| VASP | r2scan+rvv10 | 600 | Tl1Au3O6 | 14.120 | 46 | −239.34119 | −0.011 | 0.0045 |
| VASP | r2scan+rvv10 (spin) | 500 | Rb12Tl4Cl24 | 31.671 | 4 | −610.80005 |  | 0.0464 |
| VASP | r2scan+rvv10 | 600 | Rb12Tl4Cl24 | 30.688 | 3 | −610.92139 | 0.014 | 0.0084 |
| VASP | r2scan+rvv10 | 600 | Rb12Tl4Cl24 | 30.688 | 10 | −610.92595 | 0.062 | 0.0092 |
| VASP | r2scan+rvv10 (spin) | 500 | Cs8Tl4Cl20 | 33.071 | 3 | −590.20829 |  | 0.0332 |
| VASP | r2scan+rvv10 | 600 | Cs8Tl4Cl20 | 31.989 | 3 | −590.30486 | 0.027 | 0.0058 |
| VASP | r2scan+rvv10 | 600 | Cs8Tl4Cl20 | 31.989 | 10 | −590.30925 | 0.069 | 0.0064 |
| VASP | r2scan+rvv10 (spin) | 500 | K1Rb5Cl6 | 35.331 | 8 | −149.03335 |  | 0.0088 |
| VASP | r2scan+rvv10 | 600 | K1Rb5Cl6 | 34.331 | 4 | −149.06590 | 0.011 | 0.0009 |
| VASP | r2scan+rvv10 | 600 | K1Rb5Cl6 | 34.331 | 22 | −149.06649 | 0.047 | 0.0018 |
| VASP | r2scan+rvv10 (spin) | 500 | K1Cs2Tl1F6 | 20.724 | 4 | −157.40246 |  | 0.0082 |
| VASP | r2scan+rvv10 | 600 | K1Cs2Tl1F6 | 20.221 | 3 | −157.37076 | 0.023 | 0.0014 |
| VASP | r2scan+rvv10 | 600 | K1Cs2Tl1F6 | 20.221 | 10 | −157.37086 | 0.014 | 0.0011 |
